# A comparison of methods: Ga3CoCl6 (part 2 of 2)

The nominal charges in Ga3CoCl6 are Ga +1, Co +3 and Cl -1.

VASP's OUTCAR for polymorph S24, relaxed in r2SCAN+rVV10
  FREE ENERGIE OF THE ION-ELECTRON SYSTEM (eV)
  ---------------------------------------------------
  free  energy   TOTEN  =      -367.49694429 eV
  energy  without entropy=     -367.49694429  energy(sigma->0) =     -367.49694429
  in kB      -4.71900    -5.03555    -4.86299     0.00950    -0.12097     0.09065
  external pressure =       -4.87 kB  Pullay stress =        0.00 kB
 VOLUME and BASIS-vectors are now :
 -----------------------------------------------------------------------------
  energy-cutoff  :      600.00
  volume of cell :      935.37
      direct lattice vectors                 reciprocal lattice vectors
     7.757711224  0.006005799  0.011151554     0.128962496 -0.033298670 -0.022760504
     2.026697802  7.842975352  0.009110570    -0.000106012  0.127524138  0.005068913
     2.557049296 -0.609195163 15.379661543    -0.000093446 -0.000051398  0.065034437
  length of vectors
     7.757721563  8.100607962 15.602679546     0.135122786  0.127624884  0.065034525

VASP's OUTCAR for polymorph S28, relaxed in r2SCAN+D3(BJ)
  FREE ENERGIE OF THE ION-ELECTRON SYSTEM (eV)
  ---------------------------------------------------
  free  energy   TOTEN  =      -384.89468498 eV
  energy  without entropy=     -384.89468498  energy(sigma->0) =     -384.89468498
 Edisp (eV)   -3.84159
  in kB      -4.85092    -4.83653    -4.87151    -0.02806     0.02352    -0.02436
  external pressure =       -4.85 kB  Pullay stress =        0.00 kB
 VOLUME and BASIS-vectors are now :
 -----------------------------------------------------------------------------
  energy-cutoff  :      600.00
  volume of cell :      974.08
      direct lattice vectors                 reciprocal lattice vectors
    10.276446374  0.004897515 -0.015543967     0.097361904  0.011702250  0.038066338
    -1.267372530 10.610739953 -0.020378240     0.000043457  0.094361601  0.058461279
    -2.832495394 -5.542746820  8.948582150     0.000169220  0.000235213  0.111948801
  length of vectors
    10.276459297 10.686180363 10.900559388     0.105191868  0.111003761  0.111949176

VASP's OUTCAR for polymorph S28, relaxed in r2SCAN+D4
  FREE ENERGIE OF THE ION-ELECTRON SYSTEM (eV)
  ---------------------------------------------------
  free  energy   TOTEN  =      -384.70684655 eV
  energy  without entropy=     -384.70684655  energy(sigma->0) =     -384.70684655
  Edisp (eV):   -3.64781
  in kB      -4.54148    -4.50972    -4.47720     0.02283    -0.02632    -0.00652
  external pressure =       -4.51 kB  Pullay stress =        0.00 kB
 VOLUME and BASIS-vectors are now :
 -----------------------------------------------------------------------------
  energy-cutoff  :      600.00
  volume of cell :      976.23
      direct lattice vectors                 reciprocal lattice vectors
    10.283064309  0.003679312 -0.016332001     0.097303495  0.011707218  0.038033818
    -1.269449270 10.616430676 -0.020166875     0.000059007  0.094311607  0.058399138
    -2.834338371 -5.545200539  8.958077754     0.000177533  0.000233663  0.111831905
  length of vectors
    10.283077937 10.692076901 10.910081579     0.105126592  0.110928544  0.111832290

VASP's OUTCAR for polymorph S28, relaxed in r2SCAN+rVV10
  FREE ENERGIE OF THE ION-ELECTRON SYSTEM (eV)
  ---------------------------------------------------
  free  energy   TOTEN  =      -367.67853643 eV
  energy  without entropy=     -367.67853643  energy(sigma->0) =     -367.67853643
  in kB      -2.12907    -2.26680    -2.04428    -0.09914    -0.10614     0.06084
  external pressure =       -2.15 kB  Pullay stress =        0.00 kB
 VOLUME and BASIS-vectors are now :
 -----------------------------------------------------------------------------
  energy-cutoff  :      600.00
  volume of cell :      959.49
      direct lattice vectors                 reciprocal lattice vectors
    10.233308936 -0.000000000 -0.000000000     0.097720103  0.011723352  0.038131019
    -1.267086244 10.561808720  0.000000000     0.000000000  0.094680753  0.058626367
    -2.804557842 -5.496877213  8.877378849     0.000000000 -0.000000000  0.112645863
  length of vectors
    10.233308936 10.637542526 10.811524361     0.105549183  0.111362004  0.112645863

VASP's OUTCAR for polymorph S26, relaxed in r2SCAN+D3(BJ)
  FREE ENERGIE OF THE ION-ELECTRON SYSTEM (eV)
  ---------------------------------------------------
  free  energy   TOTEN  =      -384.76712379 eV
  energy  without entropy=     -384.76712379  energy(sigma->0) =     -384.76712379
 Edisp (eV)   -3.97926
  in kB      -3.01855    -3.12325    -3.14490     0.01580     0.00563    -0.02602
  external pressure =       -3.10 kB  Pullay stress =        0.00 kB
 VOLUME and BASIS-vectors are now :
 -----------------------------------------------------------------------------
  energy-cutoff  :      600.00
  volume of cell :      938.60
      direct lattice vectors                 reciprocal lattice vectors
     7.737265608 -0.009244324  0.001704531     0.129182202 -0.052850733 -0.003272015
     3.761668682  9.194646938 -0.000973327     0.000131977  0.108703932 -0.009530327
     0.806598224  1.155147323 13.186903981    -0.000016688  0.000014855  0.075832531
  length of vectors
     7.737271318  9.934368854 13.261953198     0.139613564  0.109120985  0.075832534

VASP's OUTCAR for polymorph S26, relaxed in r2SCAN+D4
  FREE ENERGIE OF THE ION-ELECTRON SYSTEM (eV)
  ---------------------------------------------------
  free  energy   TOTEN  =      -384.56112305 eV
  energy  without entropy=     -384.56112305  energy(sigma->0) =     -384.56112305
  Edisp (eV):   -3.75644
  in kB      -3.87743    -3.97588    -4.01588    -0.00473     0.00597    -0.05258
  external pressure =       -3.96 kB  Pullay stress =        0.00 kB
 VOLUME and BASIS-vectors are now :
 -----------------------------------------------------------------------------
  energy-cutoff  :      600.00
  volume of cell :      943.18
      direct lattice vectors                 reciprocal lattice vectors
     7.755137773 -0.015335099  0.001707050     0.128843315 -0.052684050 -0.003265705
     3.763139227  9.203115718 -0.000634336     0.000216783  0.108569555 -0.009521788
     0.807549739  1.156438354 13.204353594    -0.000016646  0.000012027  0.075732563
  length of vectors
     7.755153122  9.942764010 13.279474390     0.139236754  0.108986512  0.075732565

VASP's OUTCAR for polymorph S26, relaxed in r2SCAN+rVV10
  FREE ENERGIE OF THE ION-ELECTRON SYSTEM (eV)
  ---------------------------------------------------
  free  energy   TOTEN  =      -367.56399923 eV
  energy  without entropy=     -367.56399923  energy(sigma->0) =     -367.56399923
  in kB      -5.20894    -5.16526    -5.05943    -0.24032     0.11959     0.19700
  external pressure =       -5.14 kB  Pullay stress =        0.00 kB
 VOLUME and BASIS-vectors are now :
 -----------------------------------------------------------------------------
  energy-cutoff  :      600.00
  volume of cell :      935.44
      direct lattice vectors                 reciprocal lattice vectors
     7.727731696  0.017595182  0.032010200     0.129535639 -0.052753949 -0.002763011
     3.747044443  9.199369626  0.026318553    -0.000208671  0.108815093 -0.009436621
     0.746925193  1.143998923 13.175107064    -0.000314303 -0.000089198  0.075926275
  length of vectors
     7.727818024  9.933249027 13.245756940     0.139893156  0.109223705  0.075926978

VASP's OUTCAR for polymorph S1, relaxed in r2SCAN+D3(BJ)
  FREE ENERGIE OF THE ION-ELECTRON SYSTEM (eV)
  ---------------------------------------------------
  free  energy   TOTEN  =       -96.36477185 eV
  energy  without entropy=      -96.36477185  energy(sigma->0) =      -96.36477185
 Edisp (eV)   -1.08808
  in kB      -4.98339    -4.98339    -5.06786    -0.00017     0.00000    -0.00000
  external pressure =       -5.01 kB  Pullay stress =        0.00 kB
 VOLUME and BASIS-vectors are now :
 -----------------------------------------------------------------------------
  energy-cutoff  :      600.00
  volume of cell :      213.27
      direct lattice vectors                 reciprocal lattice vectors
     4.767574670  2.752560519  2.708577390     0.104875127  0.060549683  0.123065833
    -4.767574670  2.752560519  2.708577390    -0.104875127  0.060549683  0.123065833
     0.000000000 -5.505121039  2.708577390     0.000000000 -0.121099366  0.123065833
  length of vectors
     6.135368703  6.135368703  6.135368703     0.172656467  0.172656467  0.172656467

VASP's OUTCAR for polymorph S1, relaxed in r2SCAN+D4
  FREE ENERGIE OF THE ION-ELECTRON SYSTEM (eV)
  ---------------------------------------------------
  free  energy   TOTEN  =       -96.31198435 eV
  energy  without entropy=      -96.31198435  energy(sigma->0) =      -96.31198435
  Edisp (eV):   -1.03120
  in kB      -5.52972    -5.52972    -5.51954    -0.00017     0.00000     0.00000
  external pressure =       -5.53 kB  Pullay stress =        0.00 kB
 VOLUME and BASIS-vectors are now :
 -----------------------------------------------------------------------------
  energy-cutoff  :      600.00
  volume of cell :      214.12
      direct lattice vectors                 reciprocal lattice vectors
     4.773450795  2.755953101  2.712682267     0.104746026  0.060475146  0.122879608
    -4.773450795  2.755953101  2.712682267    -0.104746026  0.060475146  0.122879608
    -0.000000000 -5.511906202  2.712682267     0.000000000 -0.120950292  0.122879608
  length of vectors
     6.143269086  6.143269086  6.143269086     0.172419173  0.172419173  0.172419173

VASP's OUTCAR for polymorph S1, relaxed in r2SCAN+rVV10
  FREE ENERGIE OF THE ION-ELECTRON SYSTEM (eV)
  ---------------------------------------------------
  free  energy   TOTEN  =       -92.10059693 eV
  energy  without entropy=      -92.10059693  energy(sigma->0) =      -92.10059693
  in kB      -7.77629    -7.77629    -7.84285    -0.00017    -0.00000    -0.00000
  external pressure =       -7.80 kB  Pullay stress =        0.00 kB
 VOLUME and BASIS-vectors are now :
 -----------------------------------------------------------------------------
  energy-cutoff  :      600.00
  volume of cell :      212.20
      direct lattice vectors                 reciprocal lattice vectors
     4.761694098  2.749165369  2.701661959     0.105004645  0.060624460  0.123380844
    -4.761694098  2.749165369  2.701661959    -0.105004645  0.060624460  0.123380844
    -0.000000000 -5.498330739  2.701661959    -0.000000000 -0.121248921  0.123380844
  length of vectors
     6.126223817  6.126223817  6.126223817     0.172985934  0.172985934  0.172985934

VASP's OUTCAR for GaCo, relaxed in r2SCAN+D3(BJ)
  FREE ENERGIE OF THE ION-ELECTRON SYSTEM (eV)
  ---------------------------------------------------
  free  energy   TOTEN  =       -26.59152599 eV
  energy  without entropy=      -26.58593321  energy(sigma->0) =      -26.58872960
 Edisp (eV)   -0.42400
  in kB     -24.63950   -24.63950   -24.63950    -0.00000     0.00000    -0.00000
  external pressure =      -24.64 kB  Pullay stress =        0.00 kB
 VOLUME and BASIS-vectors are now :
 -----------------------------------------------------------------------------
  energy-cutoff  :      600.00
  volume of cell :       22.77
      direct lattice vectors                 reciprocal lattice vectors
     2.834250743  0.000000000  0.000000000     0.352826934  0.000000000  0.000000000
     0.000000000  2.834250743  0.000000000     0.000000000  0.352826934  0.000000000
     0.000000000  0.000000000  2.834250743     0.000000000  0.000000000  0.352826934
  length of vectors
     2.834250743  2.834250743  2.834250743     0.352826934  0.352826934  0.352826934

VASP's OUTCAR for GaCo, relaxed in r2SCAN+D4
  FREE ENERGIE OF THE ION-ELECTRON SYSTEM (eV)
  ---------------------------------------------------
  free  energy   TOTEN  =       -26.54410818 eV
  energy  without entropy=      -26.53864028  energy(sigma->0) =      -26.54137423
  Edisp (eV):   -0.37444
  in kB     -25.66120   -25.66120   -25.66120    -0.00000    -0.00000    -0.00000
  external pressure =      -25.66 kB  Pullay stress =        0.00 kB
 VOLUME and BASIS-vectors are now :
 -----------------------------------------------------------------------------
  energy-cutoff  :      600.00
  volume of cell :       22.87
      direct lattice vectors                 reciprocal lattice vectors
     2.838665000  0.000000000  0.000000000     0.352278272  0.000000000  0.000000000
     0.000000000  2.838665000  0.000000000     0.000000000  0.352278272  0.000000000
     0.000000000  0.000000000  2.838665000     0.000000000  0.000000000  0.352278272
  length of vectors
     2.838665000  2.838665000  2.838665000     0.352278272  0.352278272  0.352278272

VASP's OUTCAR for GaCo, relaxed in r2SCAN+rVV10
  FREE ENERGIE OF THE ION-ELECTRON SYSTEM (eV)
  ---------------------------------------------------
  free  energy   TOTEN  =       -25.28782506 eV
  energy  without entropy=      -25.28238811  energy(sigma->0) =      -25.28510659
  in kB     -27.20982   -27.20982   -27.20982     0.00000    -0.00000    -0.00000
  external pressure =      -27.21 kB  Pullay stress =        0.00 kB
 VOLUME and BASIS-vectors are now :
 -----------------------------------------------------------------------------
  energy-cutoff  :      600.00
  volume of cell :       22.93
      direct lattice vectors                 reciprocal lattice vectors
     2.840987089  0.000000000  0.000000000     0.351990336  0.000000000  0.000000000
     0.000000000  2.840987089  0.000000000     0.000000000  0.351990336  0.000000000
     0.000000000  0.000000000  2.840987089     0.000000000  0.000000000  0.351990336
  length of vectors
     2.840987089  2.840987089  2.840987089     0.351990336  0.351990336  0.351990336

VASP's OUTCAR for GaCl3, relaxed in r2SCAN+D3(BJ)
  FREE ENERGIE OF THE ION-ELECTRON SYSTEM (eV)
  ---------------------------------------------------
  free  energy   TOTEN  =      -140.40086476 eV
  energy  without entropy=     -140.40086476  energy(sigma->0) =     -140.40086476
 Edisp (eV)   -1.36138
  in kB      -1.77317    -1.77987    -1.81783     0.00000     0.00000    -0.01004
  external pressure =       -1.79 kB  Pullay stress =        0.00 kB
 VOLUME and BASIS-vectors are now :
 -----------------------------------------------------------------------------
  energy-cutoff  :      600.00
  volume of cell :      434.09
      direct lattice vectors                 reciprocal lattice vectors
     0.000000000 -5.275157226  0.000000000     0.000000000 -0.189567809  0.000000000
    -8.333267289  0.000000000  0.003714981    -0.120018152 -0.000000000 -0.038583236
     3.174965650 -0.000000000 -9.876141766    -0.000045146 -0.000000000 -0.101268629
  length of vectors
     5.275157226  8.333268117 10.373937683     0.189567809  0.126067533  0.101268639

VASP's OUTCAR for GaCl3, relaxed in r2SCAN+D4
  FREE ENERGIE OF THE ION-ELECTRON SYSTEM (eV)
  ---------------------------------------------------
  free  energy   TOTEN  =      -140.35252216 eV
  energy  without entropy=     -140.35252216  energy(sigma->0) =     -140.35252216
  Edisp (eV):   -1.30607
  in kB      -1.52148    -1.56344    -1.60165     0.00000     0.00000     0.00143
  external pressure =       -1.56 kB  Pullay stress =        0.00 kB
 VOLUME and BASIS-vectors are now :
 -----------------------------------------------------------------------------
  energy-cutoff  :      600.00
  volume of cell :      436.38
      direct lattice vectors                 reciprocal lattice vectors
     0.000000000 -5.286783344  0.000000000     0.000000000 -0.189150933  0.000000000
    -8.346574781  0.000000000  0.003681157    -0.119826617 -0.000000000 -0.038526239
     3.179988712 -0.000000000 -9.890591474    -0.000044598 -0.000000000 -0.101120527
  length of vectors
     5.286783344  8.346575593 10.389231343     0.189150933  0.125867745  0.101120537

VASP's OUTCAR for GaCl3, relaxed in r2SCAN+rVV10
  FREE ENERGIE OF THE ION-ELECTRON SYSTEM (eV)
  ---------------------------------------------------
  free  energy   TOTEN  =      -134.28988640 eV
  energy  without entropy=     -134.28988640  energy(sigma->0) =     -134.28988640
  in kB      -1.83564    -1.76462    -1.74374     0.00000     0.00000    -0.02361
  external pressure =       -1.78 kB  Pullay stress =        0.00 kB
 VOLUME and BASIS-vectors are now :
 -----------------------------------------------------------------------------
  energy-cutoff  :      600.00
  volume of cell :      423.39
      direct lattice vectors                 reciprocal lattice vectors
     0.000000000 -5.218224655  0.000000000     0.000000000 -0.191636057  0.000000000
    -8.277578792  0.000000000  0.009614905    -0.120853197 -0.000000000 -0.038675257
     3.137993215 -0.000000000 -9.805662365    -0.000118502 -0.000000000 -0.102019815
  length of vectors
     5.218224655  8.277584376 10.295533781     0.191636057  0.126890782  0.102019884

VASP's OUTCAR for Ga3Cl7, relaxed in r2SCAN+D3(BJ)
  FREE ENERGIE OF THE ION-ELECTRON SYSTEM (eV)
  ---------------------------------------------------
  free  energy   TOTEN  =      -359.28065143 eV
  energy  without entropy=     -359.28065143  energy(sigma->0) =     -359.28065143
 Edisp (eV)   -3.83431
  in kB      -2.37742    -2.14245    -2.24330     0.00000     0.00000     0.00000
  external pressure =       -2.25 kB  Pullay stress =        0.00 kB
 VOLUME and BASIS-vectors are now :
 -----------------------------------------------------------------------------
  energy-cutoff  :      600.00
  volume of cell :     1071.52
      direct lattice vectors                 reciprocal lattice vectors
     0.000000000  8.769694665  0.000000000     0.000000000  0.114029056  0.000000000
     0.000000000  0.000000000 10.416713223     0.000000000  0.000000000  0.095999571
    11.729656225  0.000000000  0.000000000     0.085253990  0.000000000  0.000000000
  length of vectors
     8.769694665 10.416713223 11.729656225     0.114029056  0.095999571  0.085253990

VASP's OUTCAR for Ga3Cl7, relaxed in r2SCAN+D4
  FREE ENERGIE OF THE ION-ELECTRON SYSTEM (eV)
  ---------------------------------------------------
  free  energy   TOTEN  =      -359.06575742 eV
  energy  without entropy=     -359.06575742  energy(sigma->0) =     -359.06575742
  Edisp (eV):   -3.56722
  in kB      -1.89262    -1.78836    -1.68184     0.00000     0.00000     0.00000
  external pressure =       -1.79 kB  Pullay stress =        0.00 kB
 VOLUME and BASIS-vectors are now :
 -----------------------------------------------------------------------------
  energy-cutoff  :      600.00
  volume of cell :     1078.80
      direct lattice vectors                 reciprocal lattice vectors
     0.000000000  8.752340343  0.000000000     0.000000000  0.114255155  0.000000000
     0.000000000  0.000000000 10.459796199     0.000000000  0.000000000  0.095604157
    11.783997037  0.000000000  0.000000000     0.084860850  0.000000000  0.000000000
  length of vectors
     8.752340343 10.459796199 11.783997037     0.114255155  0.095604157  0.084860850

VASP's OUTCAR for Ga3Cl7, relaxed in r2SCAN+rVV10
  FREE ENERGIE OF THE ION-ELECTRON SYSTEM (eV)
  ---------------------------------------------------
  free  energy   TOTEN  =      -343.11538378 eV
  energy  without entropy=     -343.11538378  energy(sigma->0) =     -343.11538378
  in kB      -2.18004    -2.02732    -1.79294     0.00000     0.00000     0.00000
  external pressure =       -2.00 kB  Pullay stress =        0.00 kB
 VOLUME and BASIS-vectors are now :
 -----------------------------------------------------------------------------
  energy-cutoff  :      600.00
  volume of cell :     1054.56
      direct lattice vectors                 reciprocal lattice vectors
     0.000000000  8.700137020  0.000000000     0.000000000  0.114940718  0.000000000
     0.000000000  0.000000000 10.361741208     0.000000000  0.000000000  0.096508876
    11.698057552  0.000000000  0.000000000     0.085484278  0.000000000  0.000000000
  length of vectors
     8.700137020 10.361741208 11.698057552     0.114940718  0.096508876  0.085484278

VASP's OUTCAR for Ga2CoCl8, relaxed in r2SCAN+D3(BJ)
  FREE ENERGIE OF THE ION-ELECTRON SYSTEM (eV)
  ---------------------------------------------------
  free  energy   TOTEN  =      -200.37941449 eV
  energy  without entropy=     -200.37941449  energy(sigma->0) =     -200.37941449
 Edisp (eV)   -2.01853
  in kB      -3.36450    -3.66346    -3.26910    -0.00000     0.00000     0.03222
  external pressure =       -3.43 kB  Pullay stress =        0.00 kB
 VOLUME and BASIS-vectors are now :
 -----------------------------------------------------------------------------
  energy-cutoff  :      600.00
  volume of cell :      551.91
      direct lattice vectors                 reciprocal lattice vectors
     0.000000000 -7.484652189  0.000000000    -0.058848132 -0.133606743 -0.052460504
    -8.465155352  3.742326095 -0.035101062    -0.118172282  0.000000000  0.009877843
    -0.728382522  3.742326095 -8.713908794     0.000476017 -0.000000000 -0.114798852
  length of vectors
     7.484652189  9.255543843  9.511453736     0.155132101  0.118584400  0.114799839

VASP's OUTCAR for Ga2CoCl8, relaxed in r2SCAN+D4
  FREE ENERGIE OF THE ION-ELECTRON SYSTEM (eV)
  ---------------------------------------------------
  free  energy   TOTEN  =      -200.22315781 eV
  energy  without entropy=     -200.22315781  energy(sigma->0) =     -200.22315781
  Edisp (eV):   -1.84806
  in kB      -3.15378    -3.30845    -3.07793    -0.00000     0.00000     0.08418
  external pressure =       -3.18 kB  Pullay stress =        0.00 kB
 VOLUME and BASIS-vectors are now :
 -----------------------------------------------------------------------------
  energy-cutoff  :      600.00
  volume of cell :      555.92
      direct lattice vectors                 reciprocal lattice vectors
     0.000000000 -7.505806288  0.000000000    -0.058644474 -0.133230190 -0.052264084
    -8.484064168  3.752903144 -0.047002085    -0.117923553  0.000000000  0.010020591
    -0.742175993  3.752903144 -8.734018473     0.000634605 -0.000000000 -0.114548760
  length of vectors
     7.505806288  9.277167456  9.535102826     0.154664128  0.118348538  0.114550518

VASP's OUTCAR for Ga2CoCl8, relaxed in r2SCAN+rVV10
  FREE ENERGIE OF THE ION-ELECTRON SYSTEM (eV)
  ---------------------------------------------------
  free  energy   TOTEN  =      -191.75861543 eV
  energy  without entropy=     -191.75861543  energy(sigma->0) =     -191.75861543
  in kB      -3.06242    -3.83834    -3.54406     0.00000     0.00000    -0.02139
  external pressure =       -3.48 kB  Pullay stress =        0.00 kB
 VOLUME and BASIS-vectors are now :
 -----------------------------------------------------------------------------
  energy-cutoff  :      600.00
  volume of cell :      542.86
      direct lattice vectors                 reciprocal lattice vectors
     0.000000000 -7.417951742  0.000000000    -0.059521051 -0.134808103 -0.052645974
    -8.432814440  3.708975871  0.036659525    -0.118541165 -0.000000000  0.009938820
    -0.727342390  3.708975871 -8.675075898    -0.000500937 -0.000000000 -0.115230767
  length of vectors
     7.417951742  9.212502663  9.462688350     0.156485075  0.118957084  0.115231856

VASP's OUTCAR for Ga2Cl6 gas, relaxed in r2SCAN+D3(BJ)
  FREE ENERGIE OF THE ION-ELECTRON SYSTEM (eV)
  ---------------------------------------------------
  free  energy   TOTEN  =       -69.34814181 eV
  energy  without entropy=      -69.34814181  energy(sigma->0) =      -69.34814181
 Edisp (eV)   -0.13869
  in kB      -0.09351    -0.11044    -0.10420    -0.00161     0.00210     0.00107
  external pressure =       -0.10 kB  Pullay stress =        0.00 kB
 VOLUME and BASIS-vectors are now :
 -----------------------------------------------------------------------------
  energy-cutoff  :      600.00
  volume of cell :     3661.76
      direct lattice vectors                 reciprocal lattice vectors
    13.920040000  0.000000000  0.000000000     0.071838874 -0.000000000 -0.000000000
     0.000000000 15.680620000 -0.000000000     0.000000000  0.063772989  0.000000000
     0.000000000 -0.000000000 16.775930000     0.000000000  0.000000000  0.059609214
  length of vectors
    13.920040000 15.680620000 16.775930000     0.071838874  0.063772989  0.059609214

VASP's OUTCAR for Ga2Cl6 gas, relaxed in r2SCAN+D4
  FREE ENERGIE OF THE ION-ELECTRON SYSTEM (eV)
  ---------------------------------------------------
  free  energy   TOTEN  =       -69.34297219 eV
  energy  without entropy=      -69.34297219  energy(sigma->0) =      -69.34297219
  Edisp (eV):   -0.13351
  in kB      -0.08520    -0.10222    -0.09665    -0.00126     0.00190     0.00098
  external pressure =       -0.09 kB  Pullay stress =        0.00 kB
 VOLUME and BASIS-vectors are now :
 -----------------------------------------------------------------------------
  energy-cutoff  :      600.00
  volume of cell :     3661.76
      direct lattice vectors                 reciprocal lattice vectors
    13.920040000  0.000000000  0.000000000     0.071838874 -0.000000000 -0.000000000
     0.000000000 15.680620000 -0.000000000     0.000000000  0.063772989  0.000000000
     0.000000000 -0.000000000 16.775930000     0.000000000  0.000000000  0.059609214
  length of vectors
    13.920040000 15.680620000 16.775930000     0.071838874  0.063772989  0.059609214

VASP's OUTCAR for Ga2Cl6 gas, relaxed in r2SCAN+rVV10
  FREE ENERGIE OF THE ION-ELECTRON SYSTEM (eV)
  ---------------------------------------------------
  free  energy   TOTEN  =       -66.23214341 eV
  energy  without entropy=      -66.23214341  energy(sigma->0) =      -66.23214341
  in kB      -0.08880    -0.10793    -0.09973    -0.00363     0.00469     0.00131
  external pressure =       -0.10 kB  Pullay stress =        0.00 kB
 VOLUME and BASIS-vectors are now :
 -----------------------------------------------------------------------------
  energy-cutoff  :      600.00
  volume of cell :     3661.76
      direct lattice vectors                 reciprocal lattice vectors
    13.920040000  0.000000000 -0.000000000     0.071838874 -0.000000000 -0.000000000
     0.000000000 15.680620000  0.000000000    -0.000000000  0.063772989 -0.000000000
     0.000000000  0.000000000 16.775930000     0.000000000 -0.000000000  0.059609214
  length of vectors
    13.920040000 15.680620000 16.775930000     0.071838874  0.063772989  0.059609214

VASP's OUTCAR for GaCl3 gas, relaxed in r2SCAN+D3(BJ)
  FREE ENERGIE OF THE ION-ELECTRON SYSTEM (eV)
  ---------------------------------------------------
  free  energy   TOTEN  =       -34.14960028 eV
  energy  without entropy=      -34.14960028  energy(sigma->0) =      -34.14960028
 Edisp (eV)   -0.03544
  in kB      -0.05729    -0.05395    -0.05196    -0.00005     0.00129     0.00008
  external pressure =       -0.05 kB  Pullay stress =        0.00 kB
 VOLUME and BASIS-vectors are now :
 -----------------------------------------------------------------------------
  energy-cutoff  :      600.00
  volume of cell :     2757.52
      direct lattice vectors                 reciprocal lattice vectors
    13.621120000  0.000000000  0.000000000     0.073415402 -0.000000000 -0.000000000
     0.000000000 13.714210000  0.000000000     0.000000000  0.072917069 -0.000000000
     0.000000000  0.000000000 14.761640000     0.000000000 -0.000000000  0.067743150
  length of vectors
    13.621120000 13.714210000 14.761640000     0.073415402  0.072917069  0.067743150

VASP's OUTCAR for GaCl3 gas, relaxed in r2SCAN+D4
  FREE ENERGIE OF THE ION-ELECTRON SYSTEM (eV)
  ---------------------------------------------------
  free  energy   TOTEN  =       -34.14803868 eV
  energy  without entropy=      -34.14803868  energy(sigma->0) =      -34.14803868
  Edisp (eV):   -0.03386
  in kB      -0.05551    -0.05172    -0.04956    -0.00086     0.00086    -0.00048
  external pressure =       -0.05 kB  Pullay stress =        0.00 kB
 VOLUME and BASIS-vectors are now :
 -----------------------------------------------------------------------------
  energy-cutoff  :      600.00
  volume of cell :     2757.52
      direct lattice vectors                 reciprocal lattice vectors
    13.621120000  0.000000000 -0.000000000     0.073415402 -0.000000000 -0.000000000
     0.000000000 13.714210000  0.000000000    -0.000000000  0.072917069 -0.000000000
     0.000000000  0.000000000 14.761640000     0.000000000 -0.000000000  0.067743150
  length of vectors
    13.621120000 13.714210000 14.761640000     0.073415402  0.072917069  0.067743150

VASP's OUTCAR for GaCl3 gas, relaxed in r2SCAN+rVV10
  FREE ENERGIE OF THE ION-ELECTRON SYSTEM (eV)
  ---------------------------------------------------
  free  energy   TOTEN  =       -32.57125144 eV
  energy  without entropy=      -32.57125144  energy(sigma->0) =      -32.57125144
  in kB      -0.05644    -0.05145    -0.04884    -0.00063    -0.00141     0.00035
  external pressure =       -0.05 kB  Pullay stress =        0.00 kB
 VOLUME and BASIS-vectors are now :
 -----------------------------------------------------------------------------
  energy-cutoff  :      600.00
  volume of cell :     2757.52
      direct lattice vectors                 reciprocal lattice vectors
    13.621120000  0.000000000  0.000000000     0.073415402 -0.000000000 -0.000000000
     0.000000000 13.714210000 -0.000000000    -0.000000000  0.072917069  0.000000000
     0.000000000 -0.000000000 14.761640000    -0.000000000  0.000000000  0.067743150
  length of vectors
    13.621120000 13.714210000 14.761640000     0.073415402  0.072917069  0.067743150
